# Excerpts of the magnetic runs: Zn5Fe5Co5Br24O3 (part 4 of 4)

These runs are our DFT code's, and start from VASP's structure. Unless another functional is named they are based on r²SCAN, with a Hubbard U where the polymorph has one.

The nominal charges in Zn5Fe5Co5Br24O3 are Zn +2, Fe +2, Co +2, Br -1 and O -2.



Occupation-matrix control in r²SCAN+U, polymorph S533, Fe with 6 electrons: 9 of 9 starts converged (the shell has 5 high-spin fillings), and the lowest 9 are listed
start                         above lowest (eV an ion)  gap (eV)  moments (μB)
↑ z2 xz yz x2-y2 xy, ↓ xz     0.0000                    2.82      Fe |m| 3.20 to 3.65 Co |m| 2.70 to 2.71
↑ z2 xz yz x2-y2 xy, ↓ yz     0.0001                    2.81      Fe |m| 3.20 to 3.65 Co |m| 2.70 to 2.71
↑ z2 xz yz x2-y2 xy, ↓ x2-y2  0.0001                    2.81      Fe |m| 3.20 to 3.65 Co |m| 2.70 to 2.71
↑ z2 xz yz x2-y2 xy, ↓ z2     0.0009                    2.82      Fe |m| 3.20 to 3.65 Co |m| 2.70 to 2.71
↑ z2 xz yz x2-y2 xy, ↓ xy     0.0050                    2.87      Fe |m| 3.20 to 3.65 Co |m| 2.70 to 2.71
↑ z2 xz yz, ↓ z2 xz yz        1.0359                    2.18      Fe |m| 0.00 to 3.65 Co |m| 2.70 to 2.71
↑ xz yz x2-y2 xy, ↓ xz yz     1.2472                    1.98      Fe |m| 1.66 to 1.93 Co |m| 2.70 to 2.71
↑ z2 xz yz xy, ↓ xz yz        1.2482                    2.00      Fe |m| 1.65 to 1.93 Co |m| 2.70 to 2.71
↑ xz yz xy, ↓ xz yz xy        1.2877                    2.98      Fe |m| 0.00 to 0.05 Co |m| 2.70 to 2.71

Occupation-matrix control in r²SCAN+U, polymorph S533, Co with 7 electrons: 12 of 12 starts converged (the shell has 10 high-spin fillings), and the lowest 10 are listed
start                            above lowest (eV an ion)  gap (eV)  moments (μB)
↑ z2 xz yz x2-y2 xy, ↓ x2-y2 xy  0.0000                    2.82      Fe |m| 3.20 to 3.65 Co |m| 2.70 to 2.71
↑ z2 xz yz x2-y2 xy, ↓ xz xy     0.1683                    2.38      Fe |m| 3.20 to 3.65 Co |m| 2.68 to 2.69 Br |m| 0.00 to 0.10
↑ z2 xz yz x2-y2 xy, ↓ yz xy     0.1706                    2.41      Fe |m| 3.20 to 3.65 Co |m| 2.68 to 2.69 Br |m| 0.00 to 0.12
↑ z2 xz yz x2-y2 xy, ↓ xz yz     0.1719                    2.42      Fe |m| 3.20 to 3.65 Co |m| 2.68 to 2.69 Br |m| 0.00 to 0.12
↑ z2 xz yz x2-y2 xy, ↓ xz x2-y2  0.6152                    2.42      Fe |m| 3.20 to 3.65 Co |m| 2.76 to 2.77
↑ z2 xz yz x2-y2 xy, ↓ z2 xz     0.6152                    2.42      Fe |m| 3.20 to 3.65 Co |m| 2.76 to 2.77
↑ z2 xz yz x2-y2 xy, ↓ yz x2-y2  0.6220                    2.28      Fe |m| 3.20 to 3.65 Co |m| 2.76 to 2.77
↑ z2 xz yz x2-y2 xy, ↓ z2 xy     0.6220                    2.44      Fe |m| 3.20 to 3.65 Co |m| 2.76 to 2.77
↑ z2 xz yz x2-y2 xy, ↓ z2 yz     0.6221                    2.28      Fe |m| 3.20 to 3.65 Co |m| 2.76 to 2.77
↑ z2 xz yz xy, ↓ xz yz xy        0.9034                    1.67      Fe |m| 3.20 to 3.65 Co |m| 0.96 to 0.97

U-ramping in r²SCAN+U, polymorph S533
share of U  E (eV)         gap (eV)
0           -133477.33662  0.111
0.1         -133476.58064  0.208
0.2         -133475.86202  0.5
0.4         -133474.508    1.091
0.6         -133473.24914  1.677
0.8         -133472.07572  2.256
1           -133470.98173  2.815

The routes to the ground state at that U, polymorph S533. Each is named for its start, which the run is free to leave. The fillings tried have the nominal charge's count of electrons, or one within an electron of it. Where none of them beat the state that the search began with, an element's lowest filling is that state's
route                          E (eV)         gap (eV)  moments (μB)
lowest of all                  -133471.01434  2.902     Fe -3.19,+3.65,-3.64,+3.20,+3.65 Co -2.70,-2.70,+2.71,-2.70,+2.70
each element's lowest filling  -133470.98211  2.813     Fe +3.20,+3.65,+3.65,+3.21,+3.65 Co +2.70,+2.70,+2.71,+2.70,+2.71
Our code's search              -133471.01434  2.902     Fe -3.19,+3.65,-3.64,+3.20,+3.65 Co -2.70,-2.70,+2.71,-2.70,+2.70
U-ramping                      -133470.98173  2.815     Fe +3.20,+3.65,+3.65,+3.21,+3.65 Co +2.70,+2.70,+2.71,+2.70,+2.71

Unlike fillings after relaxation of the cell and atoms in r²SCAN+U+D4, polymorph S533. The spin orders are calculated on filling 2
state      atoms  volume (Å³ an atom)  space group  E (eV)         gap (eV)  moments (μB)
filling 1  42     24.625               P1           -133475.69782  2.937     Fe +3.25,+3.67,+3.67,+3.32,+3.67 Co +2.72,+2.72,+2.73,+2.72,+2.72
filling 2  42     24.632               P1           -133475.70343  2.929     Fe +3.25,+3.67,+3.67,+3.32,+3.67 Co +2.72,+2.72,+2.73,+2.72,+2.72
filling 3  42     24.622               P1           -133475.67915  2.934     Fe +3.25,+3.67,+3.67,+3.33,+3.67 Co +2.72,+2.72,+2.72,+2.72,+2.73

The same in HSE06+D4, polymorph S533
state      E (eV)         gap (eV)  moments (μB)
filling 2  -133198.85555  2.47      Fe +3.24,+3.64,+3.64,+3.31,+3.64 Co +2.69,+2.69,+2.69,+2.69,+2.69 Br |m| 0.00 to 0.11
filling 3  -133198.83317  2.524     Fe +3.24,+3.64,+3.65,+3.31,+3.65 Co +2.69,+2.69,+2.69,+2.69,+2.69 Br |m| 0.00 to 0.11

The primitive cell to which the supercells and wavevectors below refer, and its spins, polymorph S533
a =   6.4905   0.0135  -0.0014  (Å; length 6.491)
b =   3.2718   5.7001   0.0317  (Å; length 6.572)
c =  -1.0811  -1.6969  27.9879  (Å; length 28.060)
element  fractional position   moment (μB)
Fe       0.0006 0.0757 0.9819  +3.25
Fe       0.7944 0.8412 0.5094  +3.67
Fe       0.4659 0.9036 0.7333  +3.67
Fe       0.6207 0.9392 0.0344  +3.32
Fe       0.4624 0.5058 0.5095  +3.67
Co       0.7896 0.7759 0.2863  +2.72
Co       0.1230 0.1092 0.2862  +2.72
Co       0.1285 0.1734 0.5095  +2.73
Co       0.4561 0.4427 0.2866  +2.72
Co       0.7994 0.2369 0.7334  +2.72

Collinear spin orders in r²SCAN+U, polymorph S533: the lowest 14 of 38, each against parallel spins in its own supercell (rows of the matrix on the primitive cell)
supercell    spins                 above parallel (meV a primitive cell)  gap (eV)
100/010/001  ududduuduu            -35.552                                2.88
100/010/001  uudduddudd            -35.473                                2.87
100/010/001  udddduudud            -34.359                                2.87
100/010/001  uuuduuuuuu            -30.771                                2.88
100/010/001  ududdudduu            -28.328                                2.88
100/010/001  uudduuduud            -27.880                                2.87
100/010/001  uudduuuudd            -27.631                                2.87
100/010/001  ududuuudud            -25.084                                2.93
101/010/002  uuduuddudddudduddudd  -23.946                                2.89
100/010/001  uuddduuuuu            -23.694                                2.93
100/010/001  uuuddduduu            -22.662                                2.92
100/010/001  uddddddudu            -21.310                                2.93
100/020/001  dddduudddduuuududddd  -19.833                                2.92
101/010/002  uuduuuuuudduuduuuuuu  -19.801                                2.89

The order that is called the lowest from here on, polymorph S533
ududduuduu in 100/010/001


Our DFT code, HSE06, polymorph S533, the lowest order, run in supercell 100/010/001
Crystal: 42 atoms, lattice volume = 1034.558 Å³
Magnetization: 5.0000 μB (208.0000 up, 203.0000 down)
Absolute magnetization: 35.1780 μB (∫|ρ↑−ρ↓|, with the PAW one-centre terms)
E sigma→0 (E₀):  -133188.693121 eV

Our DFT code, HSE06, polymorph S533, a rival (uudduddudd in 100/010/001), run in supercell 100/010/001
Crystal: 42 atoms, lattice volume = 1034.558 Å³
Magnetization: -5.0000 μB (203.0000 up, 208.0000 down)
Absolute magnetization: 35.1794 μB (∫|ρ↑−ρ↓|, with the PAW one-centre terms)
E sigma→0 (E₀):  -133188.693054 eV

That rival above the lowest order, polymorph S533. It is the closest among the orders that fit one supercell with the lowest, kept their moments before the hybrid and differ from it in the fitted pairs' alignments. The hybrid's difference is rounded to a hundredth of a meV
functional  meV a primitive cell
r²SCAN+U    0.079
HSE06       0.070

Classical Monte Carlo on the fitted couplings, without anisotropy, polymorph S533. Those that aren't determined keep the damped fit's own values. The order parameter m is the root of the spins' share in their strongest wavevector, and the other columns are the largest cell's. χ is from the net moment's mean square with nothing subtracted, so in a cell with a net moment it grows with the cell
T (K)  m, 720 spins  m, 1280 spins  m, 2880 spins  C (k_B a spin)  χ (μB/T a spin)  net moment / saturation  wavevector
2.07   0.893         0.890          0.894          1.07            169              0.236                    0 0 0
2.74   0.854         0.844          0.855          1.16            114              0.223                    0 0 0
3.64   0.779         0.804          0.799          1.32            72.2             0.205                    0 0 0
4.83   0.683         0.721          0.710          1.28            39               0.173                    0 0 0
5.97   0.568         0.576          0.593          1.31            16.1             0.123                    0 0 0
7.93   0.449         0.404          0.386          1.45            1.16             0.035                    0 0 0.5
10     0.310         0.298          0.234          0.68            0.482            0.026                    0 0 0.5
13     0.267         0.228          0.180          0.42            0.27             0.022                    0.083 0 0
17.3   0.236         0.190          0.135          0.28            0.158            0.019                    0.083 0 0.5

Peaks in that Monte Carlo, polymorph S533
spins  peak of m's variance (K)  maximum of smoothed C (K)  its height (k_B a spin)
720    5.08                      5.97                       1.47
1280   6.1                       7.93                       1.41
2880   6.84                      7.39                       1.37
peak of m's variance for 8 sets of couplings drawn from the fit's errors, each cooled through half as many temperatures, 720 spins (K): 7.05, 5.02, 7.62, 8.16, 4.12, 6.7, 13.3, 6.98
their standard deviation (K): 2.74
m at the lowest temperature (1.17 K), from the smallest cell to the largest: 0.934, 0.941, 0.942
the largest cell's strongest wavevector at the 27 temperatures below the peak: 0 0 0 at 27
its highest m there: 0.942

The lowest order after its own relaxation in r²SCAN+U+D4, polymorph S533
state         atoms  volume (Å³ an atom)  space group  E (eV)         gap (eV)  moments (μB)
lowest order  42     24.625               P1           -133475.73993  2.92      Fe +3.24,-3.67,+3.67,-3.31,-3.67 Co +2.72,+2.72,-2.72,+2.72,+2.72



Our DFT code, the lowest of the runs with spin–orbit coupling, polymorph S533. Fully relativistic potentials give this energy a zero of its own.
  R²SCAN+U gives a shell that isn't half full too little orbital moment, in an f shell by several times, so its orbital and total
  moments here are unreliable
Magnetization: |M| = 4.9942 μB,  M = (-0.0001, +4.9942, +0.0001) μB
E sigma→0 (E₀):  -133364.721647 eV
--- Hubbard shell moments (per corrected site; Tr N in electrons; μ in μ_B) ---
  shell 0 (Fe): Tr N=6.2609  μ_S=(+0.0002, +3.6800, +0.0002)  μ_L=(+0.0085, +0.0635, +0.0102)  μ=(+0.0087, +3.7435, +0.0104)
  shell 1 (Fe): Tr N=6.2533  μ_S=(-0.0002, -3.7299, +0.0001)  μ_L=(-0.0126, -0.0525, +0.0052)  μ=(-0.0128, -3.7823, +0.0054)
  shell 2 (Fe): Tr N=6.2524  μ_S=(+0.0002, +3.7297, +0.0001)  μ_L=(+0.0094, +0.0535, +0.0040)  μ=(+0.0096, +3.7832, +0.0041)
  shell 3 (Fe): Tr N=6.2377  μ_S=(-0.0000, -3.7101, +0.0000)  μ_L=(+0.0005, -0.0335, +0.0003)  μ=(+0.0005, -3.7436, +0.0003)
  shell 4 (Fe): Tr N=6.2535  μ_S=(+0.0002, -3.7297, -0.0001)  μ_L=(+0.0088, -0.0536, -0.0037)  μ=(+0.0090, -3.7834, -0.0038)
  (the other shells' lines are left out)

Our DFT code, high-frequency dielectric tensor by linear response in HSE06, polymorph S533, and the hybrid's share of exact exchange
  3.833   -0.028    0.001
 -0.028    3.855   -0.008
  0.001   -0.008    3.261
3 / trace = 3 / 10.949 = 0.274
Our DFT code warned that the k-mesh looks too coarse for this response.

On the structure relaxed in r2SCAN+EpsX+D4, polymorph S533 (42 atoms, P1, 24.146 Å³ an atom). The gaps are between the points of a coarse k-mesh, and so are upper limits
method and order                E (eV)         gap (eV)  net moment (μB)  moments (μB)
r2SCAN+EpsX+D4, lowest order    -133448.23469  4.117     5.0              Fe +3.26,-3.68,+3.68,-3.33,-3.68 Co +2.73,+2.73,-2.74,+2.73,+2.74
r2SCAN+EpsX+D4, parallel spins  -133448.19384  4.088     35.0             Fe +3.27,+3.68,+3.68,+3.33,+3.68 Co +2.73,+2.73,+2.74,+2.73,+2.74
HSE06+D4, lowest order          -133199.01683  2.425     5.0              Fe +3.20,-3.63,+3.63,-3.27,-3.63 Co +2.68,+2.68,-2.68,+2.67,+2.68 Br |m| 0.00 to 0.11

The lowest order's own cell after that relaxation, and its moments over 0.3 μB, polymorph S533
a =   6.4509   0.0107  -0.0010  (Å; length 6.451)
b =   3.2495   5.6698   0.0314  (Å; length 6.535)
c =  -1.0722  -1.6890  27.7446  (Å; length 27.817)
element  fractional position   moment (μB)
Fe       0.0031 0.0748 0.9827  +3.26
Fe       0.7945 0.8400 0.5094  -3.68
Fe       0.4669 0.8992 0.7326  +3.68
Fe       0.6229 0.9387 0.0340  -3.33
Fe       0.4625 0.5049 0.5095  -3.68
Co       0.7878 0.7797 0.2869  +2.73
Co       0.1212 0.1130 0.2868  +2.73
Co       0.1286 0.1723 0.5094  -2.74
Co       0.4543 0.4464 0.2872  +2.73
Co       0.8005 0.2324 0.7327  +2.73

Starting structure, polymorph S651 (state S733), from a relaxation in r²SCAN+rVV10 that didn't meet its tolerances
atoms  volume (Å³ an atom)
42     24.621

Our DFT code, linear response in r²SCAN+U, polymorph S651, in a first state, with U in = Co 4.0 eV, Fe 4.0 eV, cell repeated 1×1×1
Crystal: 42 atoms, lattice volume = 1034.097 Å³
Fe (atom 3 and its equivalents): n₀ = 6.2534, χ₀ = -0.0728 eV⁻¹, χ = -0.0570 eV⁻¹, U = 3.785 eV
Fe (atom 4 and its equivalents): n₀ = 6.2629, χ₀ = -0.0772 eV⁻¹, χ = -0.0593 eV⁻¹, U = 3.900 eV
Fe (atom 5 and its equivalents): n₀ = 6.2329, χ₀ = -0.0702 eV⁻¹, χ = -0.0545 eV⁻¹, U = 4.072 eV
Fe (atom 6 and its equivalents): n₀ = 6.2615, χ₀ = -0.0772 eV⁻¹, χ = -0.0593 eV⁻¹, U = 3.898 eV
Fe (atom 7 and its equivalents): n₀ = 6.2335, χ₀ = -0.0684 eV⁻¹, χ = -0.0537 eV⁻¹, U = 3.984 eV
Co (atom 8 and its equivalents): n₀ = 7.2551, χ₀ = -0.0876 eV⁻¹, χ = -0.0643 eV⁻¹, U = 4.137 eV
Co (atom 9 and its equivalents): n₀ = 7.2248, χ₀ = -0.0734 eV⁻¹, χ = -0.0561 eV⁻¹, U = 4.180 eV
Co (atom 10 and its equivalents): n₀ = 7.2590, χ₀ = -0.0850 eV⁻¹, χ = -0.0631 eV⁻¹, U = 4.075 eV
(the other sites' lines are left out, though they count in each element's mean)

Our DFT code, linear response in r²SCAN+U, polymorph S651, in the lowest state of the search below, with U in = Co 4.1 eV, Fe 3.93 eV, cell repeated 1×1×1
Crystal: 42 atoms, lattice volume = 1034.097 Å³
Fe (atom 3 and its equivalents): n₀ = 6.2549, χ₀ = -0.0731 eV⁻¹, χ = -0.0572 eV⁻¹, U = 3.784 eV
Fe (atom 4 and its equivalents): n₀ = 6.2639, χ₀ = -0.0780 eV⁻¹, χ = -0.0597 eV⁻¹, U = 3.924 eV
Fe (atom 5 and its equivalents): n₀ = 6.2343, χ₀ = -0.0702 eV⁻¹, χ = -0.0546 eV⁻¹, U = 4.059 eV
Fe (atom 6 and its equivalents): n₀ = 6.2632, χ₀ = -0.0779 eV⁻¹, χ = -0.0597 eV⁻¹, U = 3.906 eV
Fe (atom 7 and its equivalents): n₀ = 6.2350, χ₀ = -0.0691 eV⁻¹, χ = -0.0541 eV⁻¹, U = 3.992 eV
Co (atom 8 and its equivalents): n₀ = 7.2524, χ₀ = -0.0863 eV⁻¹, χ = -0.0636 eV⁻¹, U = 4.129 eV
Co (atom 9 and its equivalents): n₀ = 7.2228, χ₀ = -0.0724 eV⁻¹, χ = -0.0556 eV⁻¹, U = 4.172 eV
Co (atom 10 and its equivalents): n₀ = 7.2586, χ₀ = -0.0845 eV⁻¹, χ = -0.0628 eV⁻¹, U = 4.083 eV
(the other sites' lines are left out, though they count in each element's mean)

U by element, polymorph S651. The U used comes from the state before the last search, as the mean over that element's sites, and the last column is how far it moves when recalculated in that search's lowest state
element  U used (eV)  from             change (eV)
Co       4.1          linear response  0.0
Fe       3.93         linear response  0.0

Occupation-matrix control in r²SCAN+U, polymorph S651, Fe with 6 electrons: 9 of 9 starts converged (the shell has 5 high-spin fillings), and the lowest 9 are listed
start                         above lowest (eV an ion)  gap (eV)  moments (μB)
↑ z2 xz yz x2-y2 xy, ↓ xy     0.0000                    3.12      O |m| 0.18 to 0.18 Fe |m| 3.31 to 3.38 Co |m| 2.50 to 2.64
↑ z2 xz yz x2-y2 xy, ↓ x2-y2  0.0000                    3.12      O |m| 0.18 to 0.18 Fe |m| 3.31 to 3.38 Co |m| 2.50 to 2.64
↑ z2 xz yz x2-y2 xy, ↓ xz     0.0000                    3.12      O |m| 0.18 to 0.18 Fe |m| 3.31 to 3.38 Co |m| 2.50 to 2.64
↑ z2 xz yz x2-y2 xy, ↓ z2     0.0000                    3.12      O |m| 0.18 to 0.18 Fe |m| 3.31 to 3.38 Co |m| 2.50 to 2.64
↑ xz yz x2-y2 xy, ↓ x2-y2 xy  0.0000                    3.12      O |m| 0.18 to 0.18 Fe |m| 3.31 to 3.38 Co |m| 2.50 to 2.64
↑ z2 xz yz x2-y2 xy, ↓ yz     0.3163                    2.70      O |m| 0.14 to 0.15 Fe |m| 3.32 to 3.37 Co |m| 2.50 to 2.64
↑ xz yz x2-y2 xy, ↓ yz xy     1.2509                    2.48      Fe |m| 1.75 to 1.77 Co |m| 2.49 to 2.63
↑ xz yz xy, ↓ xz yz xy        1.3791                    3.10      Fe |m| 0.00 to 0.01 Co |m| 2.49 to 2.64
↑ yz x2-y2 xy, ↓ yz x2-y2 xy  1.3846                    3.13      Fe |m| 0.00 to 0.01 Co |m| 2.49 to 2.64

Occupation-matrix control in r²SCAN+U, polymorph S651, Co with 7 electrons: 12 of 12 starts converged (the shell has 10 high-spin fillings), and the lowest 10 are listed
start                            above lowest (eV an ion)  gap (eV)  moments (μB)
↑ z2 xz yz x2-y2 xy, ↓ x2-y2 xy  0.0000                    3.12      O |m| 0.18 to 0.18 Fe |m| 3.31 to 3.38 Co |m| 2.50 to 2.64
↑ z2 xz yz x2-y2 xy, ↓ xz x2-y2  0.0000                    3.12      O |m| 0.18 to 0.18 Fe |m| 3.31 to 3.38 Co |m| 2.50 to 2.64
↑ z2 xz yz x2-y2 xy, ↓ xz xy     0.0000                    3.12      O |m| 0.18 to 0.18 Fe |m| 3.31 to 3.38 Co |m| 2.50 to 2.64
↑ z2 xz yz x2-y2 xy, ↓ xz yz     0.0000                    3.12      O |m| 0.18 to 0.18 Fe |m| 3.31 to 3.38 Co |m| 2.50 to 2.64
↑ z2 xz yz x2-y2 xy, ↓ z2 xz     0.0000                    3.12      O |m| 0.18 to 0.18 Fe |m| 3.31 to 3.38 Co |m| 2.50 to 2.64
↑ z2 xz yz x2-y2 xy, ↓ yz x2-y2  0.0039                    3.12      O |m| 0.18 to 0.18 Fe |m| 3.31 to 3.39 Co |m| 2.50 to 2.64
↑ z2 xz yz x2-y2 xy, ↓ yz xy     0.0039                    3.12      O |m| 0.18 to 0.18 Fe |m| 3.31 to 3.39 Co |m| 2.50 to 2.64
↑ z2 xz yz x2-y2 xy, ↓ z2 x2-y2  0.0039                    3.12      O |m| 0.18 to 0.18 Fe |m| 3.31 to 3.39 Co |m| 2.50 to 2.64
↑ z2 xz yz x2-y2 xy, ↓ z2 yz     0.0039                    3.12      O |m| 0.18 to 0.18 Fe |m| 3.31 to 3.39 Co |m| 2.50 to 2.64
↑ z2 xz yz x2-y2 xy, ↓ z2 xy     0.0087                    3.12      O |m| 0.18 to 0.18 Fe |m| 3.31 to 3.39 Co |m| 2.50 to 2.64

U-ramping in r²SCAN+U, polymorph S651
share of U  E (eV)         gap (eV)
0           -133477.46064  0.441
0.1         -133476.59398  0.707
0.2         -133475.78715  0.996
0.4         -133474.30129  1.611
0.6         -133472.9449   2.198
0.8         -133471.69498  2.758
1           -133470.53887  3.12

The routes to the ground state at that U, polymorph S651. Each is named for its start, which the run is free to leave. The fillings tried have the nominal charge's count of electrons, or one within an electron of it. Where none of them beat the state that the search began with, an element's lowest filling is that state's
route                          E (eV)         gap (eV)  moments (μB)
lowest of all                  -133470.70935  3.123     Fe +3.33,+3.30,+3.37,+3.31,+3.37 Co -2.49,-2.55,-2.54,-2.54,-2.63
each element's lowest filling  -133470.57813  3.12      O +0.18,+0.18,+0.18 Fe +3.34,+3.31,+3.38,+3.32,+3.38 Co +2.50,+2.57,+2.55,+2.56,+2.64
Our code's search              -133470.70935  3.123     Fe +3.33,+3.30,+3.37,+3.31,+3.37 Co -2.49,-2.55,-2.54,-2.54,-2.63
U-ramping                      -133470.53887  3.12      O +0.18,+0.18,+0.18 Fe +3.34,+3.31,+3.39,+3.32,+3.38 Co +2.50,+2.57,+2.55,+2.56,+2.64

Unlike fillings after relaxation of the cell and atoms in r²SCAN+U+D4, polymorph S651. The spin orders are calculated on filling 1
state      atoms  volume (Å³ an atom)  space group  E (eV)         gap (eV)  moments (μB)
filling 1  42     25.462               P1           -133475.02963  3.157     O +0.17,+0.17,+0.17 Fe +3.37,+3.34,+3.42,+3.35,+3.42 Co +2.52,+2.60,+2.56,+2.57,+2.66
filling 2  42     25.438               P1           -133475.01467  3.149     O +0.17,+0.17,+0.17 Fe +3.37,+3.34,+3.42,+3.35,+3.42 Co +2.52,+2.60,+2.57,+2.57,+2.66
filling 3  42     25.145               P1           -133472.58243  2.222     O +0.14,+0.08,+0.02 Fe +3.37,+3.35,+3.42,+3.36,+3.42 Co +0.92,+0.93,+2.55,+0.91,+2.66

The same in HSE06+D4, polymorph S651
state      E (eV)         gap (eV)  moments (μB)
filling 1  -133198.62215  3.011     O +0.22,+0.22,+0.21 Fe +3.35,+3.33,+3.41,+3.34,+3.40 Co +2.50,+2.57,+2.54,+2.54,+2.62 Br |m| 0.00 to 0.10
filling 3  -133196.16667  2.504     O +0.20,+0.12,+0.05 Fe +3.35,+3.33,+3.40,+3.34,+3.40 Co +0.89,+0.90,+2.53,+0.88,+2.62 Br |m| 0.00 to 0.10

The primitive cell to which the supercells and wavevectors below refer, and its spins, polymorph S651
a =  10.5053   0.0128  -0.0012  (Å; length 10.505)
b =  -0.8111  11.1848  -0.0134  (Å; length 11.214)
c =  -3.3496  -5.6267   9.1079  (Å; length 11.218)
element  fractional position   moment (μB)
Fe       0.1516 0.6891 0.0985  +3.37
Fe       0.4533 0.4018 0.9222  +3.34
Fe       0.2608 0.0994 0.7612  +3.42
Fe       0.4538 0.0696 0.5876  +3.35
Fe       0.2596 0.7656 0.4263  +3.42
Co       0.4754 0.7199 0.2793  +2.52
Co       0.2471 0.4272 0.0875  +2.60
Co       0.1383 0.3498 0.7604  +2.56
Co       0.1374 0.0149 0.4273  +2.57
Co       0.9945 0.8781 0.8023  +2.66

Collinear spin orders in r²SCAN+U, polymorph S651: the lowest 14 of 38, each against parallel spins in its own supercell (rows of the matrix on the primitive cell)
supercell    spins                 above parallel (meV a primitive cell)  gap (eV)
100/010/001  ududdduuud            -121.673                               3.21
100/010/001  udddudduud            -113.732                               3.20
100/010/001  uuududdddd            -110.447                               3.19
100/010/001  udududdduu            -110.368                               3.22
100/010/001  uuududdddu            -104.415                               3.19
100/010/001  uuuuuddddd            -103.301                               3.19
100/010/001  uuddudduuu            -102.406                               3.19
100/010/001  uduuddddud            -102.185                               3.19
100/010/001  uduudduddd            -101.815                               3.17
100/010/001  uududduddu            -101.692                               3.21
100/010/001  uduuddduuu            -101.118                               3.18
100/010/001  uududuuddd            -99.252                                3.19
100/010/001  uuudduddud            -99.119                                3.21
101/011/002  udduddduuddududuuduu  -97.986                                3.21

Our DFT code, HSE06, polymorph S651, the lowest order, run in supercell 100/010/001
Crystal: 42 atoms, lattice volume = 1069.425 Å³
Magnetization: -1.0000 μB (205.0000 up, 206.0000 down)
Absolute magnetization: 34.1503 μB (∫|ρ↑−ρ↓|, with the PAW one-centre terms)
E sigma→0 (E₀):  -133188.854489 eV

Our DFT code, HSE06, polymorph S651, a rival (udddudduud in 100/010/001), run in supercell 100/010/001
Crystal: 42 atoms, lattice volume = 1069.425 Å³
Magnetization: -7.0000 μB (202.0000 up, 209.0000 down)
Absolute magnetization: 34.2426 μB (∫|ρ↑−ρ↓|, with the PAW one-centre terms)
E sigma→0 (E₀):  -133188.840939 eV

That rival above the lowest order, polymorph S651. It is the closest among the orders that fit one supercell with the lowest, kept their moments before the hybrid and differ from it in the fitted pairs' alignments. The hybrid's difference is rounded to a hundredth of a meV
functional  meV a primitive cell
r²SCAN+U    7.941
HSE06       13.550

Classical Monte Carlo on the fitted couplings, without anisotropy, polymorph S651. Those that aren't determined keep the damped fit's own values. The order parameter m is the root of the spins' share in their strongest wavevector, and the other columns are the largest cell's. χ is from the net moment's mean square with nothing subtracted, so in a cell with a net moment it grows with the cell
T (K)  m, 640 spins  m, 2160 spins  m, 5120 spins  C (k_B a spin)  χ (μB/T a spin)  net moment / saturation  wavevector
1.8    0.836         0.825          0.811          0.95            0.0756           0.003                    0.5 0 0
2.22   0.804         0.778          0.779          0.96            0.0925           0.004                    0.5 0 0
2.95   0.741         0.731          0.706          1.17            0.0829           0.005                    0.5 0 0
3.92   0.650         0.629          0.594          1.16            0.0697           0.005                    0.5 0 0
5      0.559         0.468          0.467          1.28            0.076            0.006                    0.5 0 0
6.43   0.356         0.246          0.166          0.98            0.0714           0.006                    0.5 0 0
8.53   0.270         0.170          0.118          1.12            0.0458           0.006                    0.375 0 0
10.6   0.248         0.149          0.102          0.84            0.0389           0.006                    0.375 0 0

Peaks in that Monte Carlo, polymorph S651
spins  peak of m's variance (K)  maximum of smoothed C (K)  its height (k_B a spin)
640    4.57                      5.99                       1.14
2160   5.6                       5.58                       1.24
5120   5.27                      5.58                       1.24
peak of m's variance for 8 sets of couplings drawn from the fit's errors, each cooled through half as many temperatures, 640 spins (K): 3.82, 9.05, 3.6, 6.4, 7.5, 4.21, 2.21, 2.09
their standard deviation (K): 2.53
m at the lowest temperature (1.8 K), from the smallest cell to the largest: 0.836, 0.825, 0.811
the largest cell's strongest wavevector at the 18 temperatures below the peak: 0.5 0 0 at 18
its highest m there: 0.811

The lowest order after its own relaxation in r²SCAN+U+D4, polymorph S651
state         atoms  volume (Å³ an atom)  space group  E (eV)         gap (eV)  moments (μB)
lowest order  42     25.428               P1           -133475.15551  3.22      Fe +3.35,-3.32,+3.40,-3.34,-3.40 Co -2.51,+2.58,+2.55,+2.55,-2.66



Our DFT code, the lowest of the runs with spin–orbit coupling, polymorph S651. Fully relativistic potentials give this energy a zero of its own.
  R²SCAN+U gives a shell that isn't half full too little orbital moment, in an f shell by several times, so its orbital and total
  moments here are unreliable
Magnetization: |M| = 1.0003 μB,  M = (+0.0008, -1.0003, +0.0007) μB
E sigma→0 (E₀):  -133364.218666 eV
--- Hubbard shell moments (per corrected site; Tr N in electrons; μ in μ_B) ---
  shell 0 (Fe): Tr N=6.2509  μ_S=(-0.0001, +3.7210, -0.0000)  μ_L=(-0.0058, +0.0492, -0.0049)  μ=(-0.0059, +3.7702, -0.0049)
  shell 1 (Fe): Tr N=6.2549  μ_S=(+0.0000, -3.7074, +0.0001)  μ_L=(-0.0076, -0.0448, +0.0001)  μ=(-0.0076, -3.7522, +0.0002)
  shell 2 (Fe): Tr N=6.2279  μ_S=(-0.0000, +3.7309, +0.0003)  μ_L=(-0.0063, +0.0424, +0.0107)  μ=(-0.0063, +3.7734, +0.0110)
  shell 3 (Fe): Tr N=6.2519  μ_S=(-0.0001, -3.7130, -0.0001)  μ_L=(-0.0076, -0.0475, -0.0001)  μ=(-0.0076, -3.7605, -0.0002)
  shell 4 (Fe): Tr N=6.2292  μ_S=(+0.0003, -3.7315, -0.0000)  μ_L=(+0.0083, -0.0428, -0.0100)  μ=(+0.0085, -3.7742, -0.0100)
  (the other shells' lines are left out)

Our DFT code, high-frequency dielectric tensor by linear response in HSE06, polymorph S651, and the hybrid's share of exact exchange
  3.665    0.028   -0.057
  0.028    3.636    0.087
 -0.057    0.087    3.677
3 / trace = 3 / 10.978 = 0.273
Our DFT code warned that the k-mesh looks too coarse for this response.

On the structure relaxed in r2SCAN+EpsX+D4, polymorph S651 (42 atoms, P1, 24.963 Å³ an atom). The gaps are between the points of a coarse k-mesh, and so are upper limits
method and order                E (eV)         gap (eV)  net moment (μB)  moments (μB)
r2SCAN+EpsX+D4, lowest order    -133448.32546  4.703     -1.0             Fe +3.36,-3.33,+3.41,-3.35,-3.41 Co -2.53,+2.60,+2.57,+2.57,-2.66
r2SCAN+EpsX+D4, parallel spins  -133448.17948  4.716     35.0             O +0.21,+0.21,+0.20 Fe +3.37,+3.34,+3.43,+3.36,+3.43 Co +2.53,+2.61,+2.58,+2.58,+2.67
HSE06+D4, lowest order          -133198.9548   2.995     -1.0             Fe +3.30,-3.27,+3.35,-3.29,-3.36 Co -2.46,+2.55,+2.51,+2.51,-2.60

The lowest order's own cell after that relaxation, and its moments over 0.3 μB, polymorph S651
a =  10.4299   0.0148  -0.0089  (Å; length 10.430)
b =  -0.8030  11.1157  -0.0061  (Å; length 11.145)
c =  -3.3333  -5.5873   9.0487  (Å; length 11.145)
element  fractional position   moment (μB)
Fe       0.1527 0.6883 0.1005  +3.36
Fe       0.4513 0.3990 0.9215  -3.33
Fe       0.2616 0.1004 0.7595  +3.41
Fe       0.4522 0.0683 0.5881  -3.35
Fe       0.2603 0.7672 0.4250  -3.41
Co       0.4749 0.7194 0.2795  -2.53
Co       0.2486 0.4286 0.0872  +2.60
Co       0.1384 0.3492 0.7609  +2.57
Co       0.1370 0.0143 0.4279  +2.57
Co       0.9949 0.8782 0.8025  -2.67
